# Adsorption by DFT for F2-2: Zn3Ga8Co

Its self-consistent runs, the preliminary ones and those for corrections included. Energies and band edges depend on the cutoff and k-points, and different programs and functionals share no zero. A gap that is reported also takes in k-points off these meshes
| Program | Functional | Cutoff (eV) | Cell | Å³/atom | k-points | Energy (eV) | Band edges on its mesh (eV) | Pressure (GPa) | Largest force (eV/Å) |
| --- | --- | --- | --- | --- | --- | --- | --- | --- | --- |
| Our DFT code | r2scan+rvv10 | 500 | Co2Zn6Ga16 | 16.311 | 18 | −90835.37858 |  | −0.127 | 0.0658 |
| Our DFT code | r2scan+rvv10 | 500 | Co2Zn6Ga16 | 16.287 | 56 | −90835.39128 |  | −0.002 | 0.0023 |
| Our DFT code | r2scan+rvv10 | 500 | Co2Zn6Ga16 | 16.287 | 127 | −90835.39711 |  | 0.003 | 0.0376 |
| Our DFT code | r2scan+rvv10 | 500 | Zn6Ga16Co2 | 34.380 | 20 | −90831.25674 |  | −0.275 | 0.2406 |
| Our DFT code | r2scan+rvv10 | 500 | Zn6Ga16Co2 | 34.380 | 20 | −90831.29965 |  | −0.161 | 0.3587 |
| Our DFT code | r2scan+rvv10 | 500 | Zn6Ga16Co2C1O1 | 31.735 | 7 | −91649.63909 |  | 0.413 | 0.3729 |
| Our DFT code | r2scan+rvv10 | 500 | Zn6Ga16Co2 | 34.380 | 7 | −90831.26507 |  | −0.143 | 0.4216 |
| Our DFT code | r2scan+rvv10 | 500 | Zn6Ga16Co2C1O1 | 31.735 | 7 | −91649.40905 |  | −0.400 | 0.3834 |
| Our DFT code | r2scan+rvv10 | 500 | Zn6Ga16Co2 | 34.380 | 7 | −90831.24627 |  | −0.263 | 0.2720 |
| Our DFT code | r2scan+rvv10 | 500 | Zn6Ga16Co2C1O1 | 31.735 | 7 | −91649.40924 |  | −0.356 | 0.3182 |
| Our DFT code | r2scan+rvv10 | 500 | Zn6Ga16Co2C1O1 | 31.735 | 7 | −91649.38234 |  | −0.183 | 0.4520 |
| Our DFT code | r2scan+rvv10 | 500 | Zn6Ga16Co2C1O1 | 31.735 | 7 | −91649.41032 |  | −0.418 | 0.3248 |
| Our DFT code | r2scan+rvv10 | 500 | Zn6Ga16Co2C1O1 | 31.735 | 7 | −91649.28993 |  | −0.211 | 0.3792 |
| Our DFT code | r2scan+rvv10 | 500 | Zn6Ga16Co2C1O1 | 31.735 | 11 | −91649.78216 |  | 0.404 | 0.3731 |
| Our DFT code | r2scan+rvv10 | 500 | Zn6Ga16Co2 | 34.380 | 11 | −90831.33108 |  | −0.160 | 0.3268 |
| Our DFT code | r2scan+rvv10 | 500 | Zn6Ga16Co2C1O1 | 31.735 | 11 | −91649.51102 |  | −0.313 | 0.3220 |
| Our DFT code | r2scan+rvv10 | 500 | Zn6Ga16Co2 | 34.380 | 11 | −90831.30801 |  | −0.276 | 0.2765 |
| Our DFT code | r2scan+rvv10 | 500 | Zn6Ga16Co2C1O1 | 31.735 | 25 | −91649.77437 |  | 0.421 | 0.3403 |
| Our DFT code | r2scan+rvv10 | 500 | Zn6Ga16Co2 | 34.380 | 25 | −90831.31207 |  | −0.160 | 0.3428 |
| Our DFT code | r2scan+rvv10 | 500 | Zn6Ga16Co2 | 34.380 | 11 | −90831.33199 |  | −0.127 | 0.3445 |
| Our DFT code | r2scan+rvv10 | 500 | Zn6Ga16Co2O2C1H1 | 29.468 | 7 | −92235.07229 |  | −0.627 | 0.7907 |
| Our DFT code | r2scan+rvv10 | 500 | Zn6Ga16Co2O2C1H1 | 29.468 | 7 | −92235.16726 |  | −0.233 | 0.5643 |
| Our DFT code | r2scan+rvv10 | 500 | Zn6Ga16Co2O2C1H1 | 29.468 | 7 | −92235.05427 |  | −0.459 | 0.7345 |
| Our DFT code | r2scan+rvv10 | 500 | Zn6Ga16Co2O2C1H1 | 29.468 | 7 | −92235.13182 |  | −0.219 | 0.4545 |
| Our DFT code | r2scan+rvv10 | 500 | Zn6Ga16Co2O2C1H1 | 29.468 | 11 | −92235.24167 |  | −0.175 | 0.4443 |
| Our DFT code | r2scan+rvv10 | 500 | Zn6Ga16Co2O2C1H1 | 29.468 | 11 | −92235.20391 |  | −0.148 | 0.3720 |
| Our DFT code | r2scan+rvv10 | 500 | Zn6Ga16Co2O2C1H1 | 29.468 | 11 | −92235.13688 |  | −0.430 | 0.9838 |
| Our DFT code | r2scan+rvv10 | 500 | Zn6Ga16Co2O2C1H1 | 29.468 | 25 | −92235.24355 |  | −0.193 | 0.4728 |
| Our DFT code | r2scan+rvv10 | 500 | Zn6Ga16Co2O2C1H1 | 29.468 | 25 | −92235.20698 |  | −0.157 | 0.4049 |
| Our DFT code | r2scan+rvv10 | 500 | Zn6Ga16Co2 | 34.380 | 11 | −90831.33190 |  | −0.123 | 0.3481 |
| Our DFT code | r2scan+rvv10 | 500 | O1C1 | 975.000 | 1 | −817.71846 | −9.3263 −1.5222 | 0.000 | 0.0030 |
| Our DFT code | r2scan+rvv10 | 500 | O1H2 | 650.000 | 1 | −599.93122 | −7.5152 −0.2824 | −0.000 | 0.0027 |
| Our DFT code | r2scan+rvv10 | 500 | H2 | 975.000 | 1 | −31.80139 | −10.7587 0.1264 | 0.000 | 0.0089 |

Further known sources of error: the slab's atoms that were held still.
